# A molecule's splitting by DFT for F1-1: BaMgZnCd2O5

Its self-consistent runs, the preliminary ones and those for corrections included. Energies and band edges depend on the cutoff and k-points, and different programs and functionals share no zero. A gap that is reported also takes in k-points off these meshes
| Program | Functional | Cutoff (eV) | Cell | Å³/atom | k-points | Energy (eV) | Band edges on its mesh (eV) | Pressure (GPa) | Largest force (eV/Å) |
| --- | --- | --- | --- | --- | --- | --- | --- | --- | --- |
| Our DFT code | r2scan | 500 | Ba2Mg2Cd4Zn2O10 | 13.489 | 24 | −61204.45800 | 9.8294 10.9820 | 1.389 | 0.0822 |
| Our DFT code | r2scan | 500 | Ba2Mg2Cd4Zn2O10 | 13.649 | 24 | −61204.47231 | 9.6261 10.7657 | 0.000 | 0.0005 |
| Our DFT code | r2scan | 500 | Ba2Mg2Cd4Zn2O10 | 13.649 | 68 | −61204.47251 | 9.6374 10.7657 | 0.001 | 0.0004 |
| Our DFT code | r2scan | 500 | Cd4O10Ba2Mg2Zn2 | 24.754 | 9 | −61202.42802 | 3.2328 4.1494 | −0.448 | 0.0183 |
| Our DFT code | r2scan | 500 | O1H2 | 650.000 | 1 | −600.36901 | −7.5530 −0.3188 | −0.000 | 0.0027 |
| Our DFT code | r2scan | 500 | Cd8O21Ba4Mg4Zn4H2 | 23.027 | 5 | −123005.28757 | 3.5053 4.4143 | −0.471 | 0.2047 |
| Our DFT code | r2scan | 500 | Cd8O20Ba4Mg4Zn4 | 24.754 | 4 | −122404.84414 | 3.2396 4.1502 | −0.444 | 0.0197 |
| Our DFT code | r2scan | 500 | Cd8O21Ba4Mg4Zn4H2 | 23.027 | 5 | −123005.31238 | 3.5198 4.4253 | −0.481 | 0.1452 |
| Our DFT code | r2scan | 500 | Cd8O21Ba4Mg4Zn4H2 | 23.027 | 5 | −123005.34467 | 3.5308 4.4275 | −0.538 | 0.1241 |
| Our DFT code | r2scan | 500 | Cd8O21Ba4Mg4Zn4H2 | 23.027 | 5 | −123005.39100 | 3.5505 4.4531 | −0.563 | 0.1064 |
| Our DFT code | r2scan | 500 | Cd8O21Ba4Mg4Zn4H2 | 23.027 | 5 | −123005.45200 | 3.5889 4.4943 | −0.609 | 0.1441 |
| Our DFT code | r2scan | 500 | Cd8O21Ba4Mg4Zn4H2 | 23.027 | 5 | −123005.53491 | 3.6337 4.5447 | −0.654 | 0.1940 |
| Our DFT code | r2scan | 500 | Cd8O21Ba4Mg4Zn4H2 | 23.027 | 5 | −123005.63766 | 3.6731 4.5924 | −0.679 | 0.2424 |
| Our DFT code | r2scan | 500 | Cd8O21Ba4Mg4Zn4H2 | 23.027 | 5 | −123005.75055 | 3.6859 4.6143 | −0.645 | 0.2604 |
| Our DFT code | r2scan | 500 | Cd8O21Ba4Mg4Zn4H2 | 23.027 | 5 | −123005.86195 | 3.6453 4.5811 | −0.568 | 0.2273 |
| Our DFT code | r2scan | 500 | Cd8O21Ba4Mg4Zn4H2 | 23.027 | 5 | −123005.96367 | 3.5712 4.5103 | −0.487 | 0.1796 |
| Our DFT code | r2scan | 500 | Cd8O21Ba4Mg4Zn4H2 | 23.027 | 5 | −123006.04602 | 3.4966 4.4374 | −0.368 | 0.1704 |
| Our DFT code | r2scan | 500 | Cd8O21Ba4Mg4Zn4H2 | 23.027 | 5 | −123006.10185 | 3.4269 4.3689 | −0.196 | 0.2242 |
| Our DFT code | r2scan | 500 | Cd8O21Ba4Mg4Zn4H2 | 23.027 | 5 | −123006.17031 | 3.2956 4.2350 | −0.078 | 0.5306 |
| Our DFT code | r2scan | 500 | Cd8O21Ba4Mg4Zn4H2 | 23.027 | 5 | −123006.24538 | 3.2140 4.1286 | 0.060 | 0.4074 |
| Our DFT code | r2scan | 500 | Cd8O21Ba4Mg4Zn4H2 | 23.027 | 5 | −123005.28548 | 3.5142 4.4231 | −0.471 | 0.2040 |
| Our DFT code | r2scan | 500 | Cd8O21Ba4Mg4Zn4H2 | 23.027 | 5 | −123005.30902 | 3.5280 4.4345 | −0.477 | 0.1788 |
| Our DFT code | r2scan | 500 | Cd8O21Ba4Mg4Zn4H2 | 23.027 | 5 | −123005.34063 | 3.5407 4.4299 | −0.533 | 0.1544 |
| Our DFT code | r2scan | 500 | Cd8O21Ba4Mg4Zn4H2 | 23.027 | 5 | −123005.38554 | 3.5531 4.4554 | −0.560 | 0.1163 |
| Our DFT code | r2scan | 500 | Cd8O21Ba4Mg4Zn4H2 | 23.027 | 5 | −123005.44241 | 3.5931 4.4969 | −0.601 | 0.1557 |
| Our DFT code | r2scan | 500 | Cd8O21Ba4Mg4Zn4H2 | 23.027 | 5 | −123005.52051 | 3.6346 4.5441 | −0.646 | 0.2027 |
| Our DFT code | r2scan | 500 | Cd8O21Ba4Mg4Zn4H2 | 23.027 | 5 | −123005.61801 | 3.6721 4.5900 | −0.678 | 0.2475 |
| Our DFT code | r2scan | 500 | Cd8O21Ba4Mg4Zn4H2 | 23.027 | 5 | −123005.72616 | 3.6924 4.6190 | −0.655 | 0.2723 |
| Our DFT code | r2scan | 500 | Cd8O21Ba4Mg4Zn4H2 | 23.027 | 5 | −123005.83500 | 3.6591 4.5937 | −0.584 | 0.2372 |
| Our DFT code | r2scan | 500 | Cd8O21Ba4Mg4Zn4H2 | 23.027 | 5 | −123005.93469 | 3.5967 4.5352 | −0.499 | 0.2242 |
| Our DFT code | r2scan | 500 | Cd8O21Ba4Mg4Zn4H2 | 23.027 | 5 | −123006.02144 | 3.5178 4.4583 | −0.410 | 0.1841 |
| Our DFT code | r2scan | 500 | Cd8O21Ba4Mg4Zn4H2 | 23.027 | 5 | −123006.08537 | 3.4483 4.3900 | −0.256 | 0.1660 |
| Our DFT code | r2scan | 500 | Cd8O21Ba4Mg4Zn4H2 | 23.027 | 5 | −123006.12654 | 3.3655 4.3080 | −0.064 | 0.3809 |
| Our DFT code | r2scan | 500 | Cd8O21Ba4Mg4Zn4H2 | 23.027 | 5 | −123006.24178 | 3.1954 4.0932 | 0.051 | 0.4684 |
| Our DFT code | r2scan | 500 | Cd8O21Ba4Mg4Zn4H2 | 23.027 | 5 | −123005.29291 | 3.5071 4.4164 | −0.472 | 0.2027 |
| Our DFT code | r2scan | 500 | Cd8O21Ba4Mg4Zn4H2 | 23.027 | 5 | −123005.31984 | 3.5231 4.4293 | −0.484 | 0.1677 |
| Our DFT code | r2scan | 500 | Cd8O21Ba4Mg4Zn4H2 | 23.027 | 5 | −123005.35685 | 3.5349 4.4320 | −0.548 | 0.1122 |
| Our DFT code | r2scan | 500 | Cd8O21Ba4Mg4Zn4H2 | 23.027 | 5 | −123005.40741 | 3.5550 4.4606 | −0.574 | 0.1156 |
| Our DFT code | r2scan | 500 | Cd8O21Ba4Mg4Zn4H2 | 23.027 | 5 | −123005.47636 | 3.5957 4.5033 | −0.624 | 0.1593 |
| Our DFT code | r2scan | 500 | Cd8O21Ba4Mg4Zn4H2 | 23.027 | 5 | −123005.56710 | 3.6395 4.5538 | −0.667 | 0.2107 |
| Our DFT code | r2scan | 500 | Cd8O21Ba4Mg4Zn4H2 | 23.027 | 5 | −123005.67585 | 3.6756 4.5985 | −0.678 | 0.2581 |
| Our DFT code | r2scan | 500 | Cd8O21Ba4Mg4Zn4H2 | 23.027 | 5 | −123005.79163 | 3.6728 4.6045 | −0.626 | 0.2563 |
| Our DFT code | r2scan | 500 | Cd8O21Ba4Mg4Zn4H2 | 23.027 | 5 | −123005.90268 | 3.6178 4.5551 | −0.544 | 0.2053 |
| Our DFT code | r2scan | 500 | Cd8O21Ba4Mg4Zn4H2 | 23.027 | 5 | −123005.99919 | 3.5400 4.4799 | −0.449 | 0.1972 |
| Our DFT code | r2scan | 500 | Cd8O21Ba4Mg4Zn4H2 | 23.027 | 5 | −123006.07239 | 3.4692 4.4105 | −0.303 | 0.1582 |
| Our DFT code | r2scan | 500 | Cd8O21Ba4Mg4Zn4H2 | 23.027 | 5 | −123006.11919 | 3.3914 4.3337 | −0.116 | 0.2997 |
| Our DFT code | r2scan | 500 | Cd8O21Ba4Mg4Zn4H2 | 23.027 | 5 | −123006.23792 | 3.1959 4.1134 | −0.001 | 0.4990 |
| Our DFT code | r2scan | 500 | Cd8O21Ba4Mg4Zn4H2 | 23.027 | 4 | −123006.00092 | 3.0905 4.0323 | −0.287 | 0.1507 |
| Our DFT code | r2scan | 500 | Cd8O21Ba4Mg4Zn4H2 | 23.027 | 5 | −123005.79740 | 3.5129 4.4494 | −0.352 | 0.0790 |
| Our DFT code | r2scan | 500 | Cd8O21Ba4Mg4Zn4H2 | 23.027 | 4 | −123006.01140 | 3.1218 4.0630 | −0.317 | 0.0734 |
| Our DFT code | r2scan | 500 | Cd8O21Ba4Mg4Zn4H2 | 23.027 | 5 | −123006.58617 | 3.3905 4.2488 | −0.164 | 0.1985 |
| Our DFT code | r2scan | 500 | Cd8O21Ba4Mg4Zn4H2 | 23.027 | 9 | −123006.02666 | 3.1184 4.0609 | −0.320 | 0.0715 |
| Our DFT code | r2scan | 500 | Cd8O20Ba4Mg4Zn4 | 24.754 | 9 | −122404.86051 | 3.2372 4.1492 | −0.447 | 0.0195 |
| Our DFT code | r2scan | 500 | Cd8O21Ba4Mg4Zn4H2 | 23.027 | 13 | −123006.60116 | 3.3895 4.2468 | −0.167 | 0.1953 |
